# Phonons of Sb in DFT: La2GaCu10Si5Sb6

Calculated with VASP (r²SCAN+rVV10) and phonopy.

## The displacements

| Run | Atom | Displacement (Å) | Energy above the undisplaced cell (meV) | Restoring force over displacement (eV/Å²) | Electronic steps |
| --- | --- | --- | --- | --- | --- |
| 1 | Sb 1 | 0.0043 0.0124 0.0151 | 1.18 | 5.341 | 13 |
| 2 | Sb 1 | −0.0043 −0.0124 −0.0151 | 1.07 | 5.492 | 12 |

## The run that the report quotes

```
DAV:   7    -0.709209805703E+03   -0.51914E-03   -0.51269E-03 10936   0.152E+00    0.149E-01
DAV:   8    -0.709209870185E+03   -0.64482E-04   -0.74647E-04 11928   0.156E+00    0.526E-02
DAV:   9    -0.709209897653E+03   -0.27467E-04   -0.49203E-04 12328   0.453E-01    0.440E-02
DAV:  10    -0.709209890057E+03    0.75956E-05   -0.67325E-05 12568   0.214E-01    0.318E-02
DAV:  11    -0.709209875259E+03    0.14799E-04   -0.19408E-05  8352   0.156E-01    0.159E-02
DAV:  12    -0.709209858312E+03    0.16947E-04   -0.27542E-06  6024   0.262E-01    0.870E-03
DAV:  13    -0.709209857845E+03    0.46693E-06   -0.42813E-06  5936   0.161E-01
   1 F= -.70920986E+03 E0= -.70920787E+03  d E =-.396585E-02
```

```
  FREE ENERGIE OF THE ION-ELECTRON SYSTEM (eV)
  ---------------------------------------------------
  free  energy   TOTEN  =      -709.20985785 eV

  energy  without entropy=     -709.20589200  energy(sigma->0) =     -709.20787492
 POSITION                                       TOTAL-FORCE (eV/Angst)
 -----------------------------------------------------------------------------------
     -2.16323      3.76670     -3.02767        -0.023249     -0.065546     -0.086605
     -4.33507      7.50856     -3.04274        -0.005302      0.000836     -0.010609
     -2.16754      6.25714      4.55081         0.005956     -0.000738     -0.009126
     -6.50261      3.75428     -3.04274         0.002493      0.002451     -0.007361
     -6.50261      6.25714      4.55081         0.006282      0.003875     -0.009133
     -4.33507      5.00571     12.14435        -0.006010      0.003094     -0.008284
     -4.33507      2.50285      4.55081         0.000309      0.002868     -0.006766
     -2.16754      8.75999      0.75403         0.000756      0.010180     -0.000794
     -2.16754      1.25143      0.75403         0.002739      0.003029     -0.003331
     -4.33507      5.00571      0.75403         0.000267      0.001172     -0.004058
     -2.16754      3.75428      8.34758         0.000914      0.003238     -0.004696
     -8.67014      5.00571      0.75403         0.002736     -0.003107     -0.002782
     -6.50261      3.75428      8.34758         0.003212      0.005645      0.000350
     -4.33507      7.50856      8.34758        -0.004052     -0.000006     -0.003149
     -6.50261      1.25143      6.83952         0.001293     -0.004282      0.005418
     -2.16754      6.25714     -0.75403        -0.001650      0.000087      0.006564
      0.00000      5.00571      6.83952        -0.000400      0.001978      0.005463
     -4.33507      2.50285     -0.75403         0.001561     -0.000980      0.006755
     -4.33507      5.00571      6.83952        -0.000568     -0.000912      0.003762
     -6.50261      8.75999      6.83952        -0.003035     -0.003531      0.006826
     -6.50261      6.25714     -0.75403        -0.000136     -0.002458      0.004454
     -6.50261      6.25714     10.63629         0.001641      0.047622      0.048394
     -4.33507      5.00571     -4.55081         0.017468     -0.004168      0.025283
     -2.16754      3.75428      3.04274        -0.002027     -0.002648      0.007821
     -4.33507      7.50856      3.04274         0.001737     -0.001708      0.007081
     -6.50261      3.75428      3.04274        -0.003403      0.006522      0.016354
     -4.33507      2.50285     10.63629         0.001079     -0.002484      0.006810
     -2.16754      6.25714     10.63629        -0.000608     -0.000027      0.005360
 -----------------------------------------------------------------------------------
    total drift:                               -0.000559     -0.002658     -0.001556
```

## Frequencies at the wave vectors that the supercell holds, in THz

(−0.286, −0.429, 0.357): 1.55 1.86 2.43 3.96 4.28 4.40

(−0.000, −0.000, 0.500): 1.82 1.82 2.27 4.58 4.58 5.17

(−0.286, −0.429, −0.143): 1.89 1.94 2.38 4.01 4.22 4.64

Further known sources of error: the electrons' incomplete convergence.
